# Powder patterns and thermal motion: Fr3Pd5, polymorph S116

DFT here is VASP in r²SCAN+rVV10.

Fr3Pd5 is treated as an alloy, with no charges.

Conventional cell of polymorph S116 at 300 K, from DFT's static cell and PET-MAD's expansion by zero-point and thermal motion together
| Space group | a (Å) | b | c | α (°) | β | γ |
| --- | --- | --- | --- | --- | --- | --- |
| P1 | 4.571 | 10.813 | 13.110 | 64.7 | 80.6 | 78.7 |

Its highest X-ray peaks from 2θ = 3.1° to 70°, simulated for a wavelength of 1.5406 Å and lines 0.12° wide, each given by the reflection that adds the most at its top
| h k l | d (Å) | 2θ (°) | Peak's height (highest = 100) |
| --- | --- | --- | --- |
| 0 1 1 | 9.666 | 9.14 | 100 |
| 0 0 3 | 3.936 | 22.57 | 42 |
| 1 0 2 | 3.726 | 23.86 | 26 |
| 0 3 3 | 3.222 | 27.67 | 57 |
| 2 1 1 | 2.285 | 39.40 | 29 |
| 1 2 −3 | 2.251 | 40.03 | 22 |

Mean square displacements in S116 at 300 K, in PET-MAD (Å²)
| Pd | Fr |
| --- | --- |
| 0.0136 | 0.0210 |

Limits and warnings
Texture, absorption, anomalous scattering and diffuse scattering are left out.
The peaks' angles have no error bar, since PET-MAD's relaxed structure is too far from DFT's for their lines to be compared.
For these phonons DFT's structure of S116 was relaxed afresh in PET-MAD, which changed it by 6.7% in volume and up to 0.97 Å in an atom's place. Only the thermal motion and expansion come from the result, which can differ from the search's structure too.
For Fr in S116 49% of the rms force isn't harmonic at 300 K, so that element's motion is rough from there.
No neutron scattering length is tabulated for Fr in pymatgen, so there is no neutron pattern.

Potential
The potential here is PET-MAD (pet-mad-s v1.6.0), an open one that learned r²SCAN and covers these elements. It has no spin–orbit coupling, and no bar covers that. Fr is given a mass of 223.02, and the heat and damage of radioactive decay are left out.


Relaxed in PET-MAD, S116 has the same structure as S13, with no atom over 0.03 Å from its counterpart. So the thermal motion and
  expansion here are that one structure's, and can't tell those polymorphs apart.